# The study of a defect for S1: Nb5Ag3Cl28

Its self-consistent runs, the preliminary ones and those for corrections included. Energies and band edges depend on the cutoff and k-points, and different programs and functionals share no zero. A gap that is reported also takes in k-points off these meshes
| Program | Functional | Cutoff (eV) | Cell | Å³/atom | k-points | Energy (eV) | Band edges on its mesh (eV) | Pressure (GPa) | Largest force (eV/Å) |
| --- | --- | --- | --- | --- | --- | --- | --- | --- | --- |
| Our DFT code | r2scan+rvv10 | 500 | Ag3Nb5Cl28 | 25.504 | 7 | −75986.77724 | 3.2308 4.8816 | −0.051 | 0.0404 |
| Our DFT code | r2scan+rvv10 | 500 | Ag3Nb5Cl28 | 25.455 | 7 | −75986.78264 | 3.2548 4.8846 | 0.000 | 0.0016 |
| Our DFT code | r2scan+rvv10 | 500 | Ag3Nb5Cl28 | 25.455 | 26 | −75986.78270 | 3.2458 4.8730 | 0.001 | 0.0017 |
| Our DFT code | r2scan (the frozen core as stored) | 500 | Ag3Nb5Cl28 | 25.455 | 7 | −76017.54216 | 3.2558 4.8876 | 0.786 | 0.0456 |
| Our DFT code | r2scan (the frozen core as stored) | 500 | Ag3Nb5Cl28 | 25.455 | 26 | −76017.54222 | 3.2469 4.8767 | 0.786 | 0.0456 |
| Our DFT code | r2scan (the frozen core as stored) | 500 | Ag3Nb5Cl28 | 25.455 | 26 | −76017.54222 | 3.2469 4.8767 |  |  |
| Our DFT code | hse06 (the frozen core as stored) | 500 | Ag3Nb5Cl28 | 25.455 | 4 | −75838.42036 | 2.6458 5.1730 |  |  |
| Our DFT code | r2scan (the frozen core as stored) | 500 | Ag3Nb5Cl28 | 25.455 | 14 | −76017.54222 | 3.2573 4.8767 | 0.786 | 0.0456 |
| VASP | r2scan | 330 | Ag3Nb5Cl28 | 25.455 | 14 | −404.07737 |  | 1.418 | 0.2122 |
| VASP | r2scan+rvv10 | 330 | Ag3Nb5Cl28 | 25.455 | 14 | −396.04170 |  | 0.657 | 0.2522 |
| Our DFT code | r2scan | 500 | Ag3Nb5Cl28 | 25.455 | 7 | −76017.55813 | 3.2620 4.8941 | 0.821 | 0.0365 |
| Our DFT code | r2scan | 500 | Ag3Nb5Cl28 | 25.455 | 26 | −76017.55818 | 3.2530 4.8831 | 0.821 | 0.0365 |
| Our DFT code | r2scan | 500 | Ag3Nb5Cl28 | 25.455 | 7 | −76017.55813 | 3.2620 4.8941 |  |  |
| Our DFT code | r2scan | 500 | Ag3Nb5Cl28 | 25.455 | 10 | −76017.55812 | 3.2620 4.8832 |  |  |
| VASP | r2scan+rvv10 | 330 | Ag1 | 17.278 | 104 | −21.04334 |  | −2.380 | 0.0000 |
| VASP | r2scan+rvv10 | 330 | Nb1 | 18.044 | 104 | −24.53691 |  | 1.638 | 0.0000 |
| VASP | r2scan+rvv10 | 330 | Sr1 | 56.701 | 45 | −14.82766 |  | −0.121 | 0.0000 |
| Our DFT code | r2scan+rvv10 (spin) | 500 | Ag1Cl1 | 21.444 | 16 | −8686.32911 | 7.6884 9.1034 | −1.592 | 0.0000 |
| Our DFT code | r2scan+rvv10 | 500 | Ag1Cl1 | 20.750 | 10 | −8686.33446 | 8.1043 9.6747 | 0.123 | 0.0000 |
| Our DFT code | r2scan+rvv10 | 500 | Ag1Cl1 | 20.750 | 45 | −8686.33622 | 8.2573 9.6741 | 0.096 | 0.0000 |
| Our DFT code | r2scan+rvv10 (spin) | 500 | Nb6Cl30 | 30.411 | 5 | −59912.92967 | 0.4657 2.9924 | −0.778 | 0.1306 |
| Our DFT code | r2scan+rvv10 | 500 | Nb6Cl30 | 25.969 | 5 | −59913.58807 | 2.0011 4.4513 | −0.007 | 0.0087 |
| Our DFT code | r2scan+rvv10 | 500 | Nb6Cl30 | 25.969 | 5 | −59913.58807 | 2.0011 4.4514 | −0.007 | 0.0087 |
| Our DFT code | r2scan+rvv10 | 500 | Nb6Cl30 | 25.969 | 18 | −59913.58890 | 2.0010 4.4514 | −0.008 | 0.0086 |
| Our DFT code | r2scan+rvv10 (spin) | 500 | Sr1Cl2 | 28.430 | 10 | −5727.96350 | 2.6028 8.4801 | −0.601 | 0.0000 |
| Our DFT code | r2scan+rvv10 | 500 | Sr1Cl2 | 27.983 | 8 | −5727.96597 | 2.8244 8.6910 | 0.008 | 0.0000 |
| Our DFT code | r2scan+rvv10 | 500 | Sr1Cl2 | 27.983 | 22 | −5727.96603 | 2.8244 8.6910 | 0.007 | 0.0000 |

Its other runs
| Program | Run | Functional | Cutoff or basis | Atoms | k-mesh | Charge | Energy (eV) | Levels round the gap (eV) |
| --- | --- | --- | --- | --- | --- | --- | --- | --- |
| VASP | supercell | pbesol | 300 eV | 72 | one point |  | −317.06890 | 0.902 0.927 2.223 2.227 |
| VASP | supercell | pbesol | 300 eV | 72 | one point | +1 | −322.87010 | 0.959 1.036 2.255 2.283 |
| VASP | supercell | pbesol | 300 eV | 72 | one point | +1 | −322.90499 | 0.875 0.961 2.248 2.298 |
| VASP | supercell | pbesol | 300 eV | 72 | one point | +1 | −322.94680 | 0.873 0.938 2.268 2.318 |
| VASP | supercell | pbesol | 300 eV | 72 | one point | -1 | −318.26254 | 0.919 2.405 2.438 2.454 |
| VASP | supercell | pbesol | 300 eV | 72 | one point | -1 | −318.26722 | 0.908 2.410 2.439 2.455 |
| VASP | supercell | pbesol | 300 eV | 72 | one point | -1 | −318.26511 | 0.931 2.409 2.436 2.452 |
| VASP | supercell | pbesol | 300 eV | 72 | one point | -1 | −318.26680 | 0.917 2.401 2.434 2.453 |
| VASP | supercell | pbesol | 300 eV | 72 | one point | -1 | −318.25634 | 0.906 2.407 2.438 2.453 |
| VASP | supercell | pbesol | 300 eV | 72 | one point |  | −320.67281 | 0.921 2.294 2.341 2.352; 0.869 0.921 2.399 2.413 |
| VASP | supercell | pbesol | 300 eV | 72 | one point |  | −320.67567 | 0.921 2.293 2.341 2.351; 0.868 0.922 2.398 2.413 |
| VASP | supercell | r2scan+rvv10 | 330 eV | 72 | one point |  | −792.11455 | 0.582 0.596 2.177 2.184 |
| VASP | supercell | r2scan+rvv10 | 330 eV | 72 | one point | +1 | −793.52085 | 0.558 0.635 2.212 2.271 |
| VASP | supercell | r2scan+rvv10 | 330 eV | 72 | one point |  | −791.33927 | 0.608 2.178 2.245 2.254; 0.562 0.609 2.322 2.359 |
| VASP | supercell distorted for a carrier | pbesol | 300 eV | 72 | one point | +1 | −322.69481 | 0.820 0.924 1.808 1.993 |
| VASP | supercell distorted for a carrier | pbesol | 300 eV | 72 | one point | +1 | −322.83778 | 0.868 0.936 2.141 2.220 |
| VASP | supercell distorted for a carrier | pbesol | 300 eV | 72 | one point | +1 | −322.72568 | 0.820 0.921 1.863 2.026 |
| VASP | supercell distorted for a carrier | r2scan+rvv10 | 330 eV | 72 | one point | +1 | −793.25482 | 0.522 0.605 1.698 1.878 |
| VASP | supercell distorted for a carrier | r2scan+rvv10 | 330 eV | 72 | one point | +1 | −793.38772 | 0.577 0.629 2.069 2.147 |
| VASP | supercell | pbesol | 300 eV | 72 | one point | +1 | −322.95441 | 0.875 0.937 2.248 2.320 |
| VASP | supercell | pbesol | 300 eV | 72 | one point | +1 | −322.95494 | 0.858 0.928 2.266 2.319 |
| VASP | supercell | pbesol | 300 eV | 72 | one point |  | −317.06733 | 0.888 0.926 2.230 2.238 |
